# Powder patterns and thermal motion: RbVPo3, polymorph S17

DFT here is VASP in r²SCAN+rVV10.

The nominal charges in RbVPo3 are Rb +1, V +5 and Po -2.

Conventional cell of polymorph S17 in DFT, without thermal expansion
| Space group | a (Å) | b | c | α (°) | β | γ |
| --- | --- | --- | --- | --- | --- | --- |
| P1 | 7.890 | 7.950 | 17.067 | 100.8 | 92.1 | 118.9 |

Its highest X-ray peaks from 2θ = 3.1° to 70°, simulated for a wavelength of 1.5406 Å and lines 0.12° wide, each given by the reflection that adds the most at its top
| h k l | d (Å) | 2θ (°) | Peak's height (highest = 100) |
| --- | --- | --- | --- |
| 0 0 5 | 3.316 | 26.86 | 100 |
| 0 2 −3 | 3.245 | 27.47 | 44 |
| −2 2 2 | 3.050 | 29.26 | 56 |
| 2 −2 3 | 3.014 | 29.62 | 78 |
| 0 2 −4 | 2.987 | 29.89 | 44 |
| 0 2 2 | 2.904 | 30.76 | 47 |

Limits and warnings
Texture, absorption, anomalous scattering and diffuse scattering are left out.
The peaks' angles have no error bar, since PET-MAD's relaxed structure is too far from DFT's for their lines to be compared.
No thermal factors or expansion could be calculated for S17, since too many of its interpolated phonons in PET-MAD are imaginary.
No neutron scattering length is tabulated for Po in pymatgen, so there is no neutron pattern.

Potential
The potential here is PET-MAD (pet-mad-s v1.6.0), an open one that learned r²SCAN and covers these elements. It has no spin–orbit coupling, and no bar covers that. Po is given a mass of 208.98, and the heat and damage of radioactive decay are left out.
